# A swap for S1: YMnCNO3

Its self-consistent runs, the preliminary ones and those for corrections included. Energies and band edges depend on the cutoff and k-points, and different programs and functionals share no zero. A gap that is reported also takes in k-points off these meshes
| Program | Functional | Cutoff (eV) | Cell | Å³/atom | k-points | Energy (eV) | Band edges on its mesh (eV) | Pressure (GPa) | Largest force (eV/Å) |
| --- | --- | --- | --- | --- | --- | --- | --- | --- | --- |
| Our DFT code | r2scan+rvv10 (spin) | 500 | Y4Mn4C4O12N4 | 12.362 | 15 | −40435.50113 | 8.8653 11.2595 | −0.528 | 0.2212 |
| Our DFT code | r2scan+rvv10 (spin) | 500 | Y4Mn4C4O12N4 | 12.316 | 15 | −40435.52275 | 8.9015 11.3086 | −0.002 | 0.0058 |
| Our DFT code | r2scan+rvv10 (spin) | 500 | Y4Mn4C4O12N4 | 12.316 | 61 | −40435.52287 | 8.9152 11.3086 | −0.003 | 0.0057 |
| Our DFT code | r2scan+rvv10 (spin) | 500 | Y12Mn12C12O36N12 | 12.316 | 6 | −121305.66639 | 8.9727 11.0018 | 0.466 | 0.0185 |
| Our DFT code | r2scan+rvv10 (spin) | 500 | Y12Mn12C12O36N12 | 12.316 | 6 | −121305.63905 | 8.9692 11.0199 | 0.487 | 0.1782 |
| Our DFT code | r2scan+rvv10 (spin) | 500 | Y12Mn12C12O36N12 | 12.316 | 6 | −121305.77408 | 9.0239 11.1984 | 0.053 | 0.0067 |
| Our DFT code | r2scan+rvv10 (spin) | 500 | Y12Mn12C12O36N12 | 12.316 | 6 | −121305.71750 | 8.9855 11.1948 | 0.095 | 0.1464 |
| Our DFT code | r2scan+rvv10 (spin) | 500 | Y12Mn12C12O36N12 | 12.316 | 6 | −121305.77458 | 8.9640 11.0689 | 0.506 | 0.0116 |
| Our DFT code | r2scan+rvv10 (spin) | 500 | Y12Mn12C12O36N12 | 12.316 | 6 | −121305.76240 | 8.9555 11.0800 | 0.518 | 0.1409 |
| Our DFT code | r2scan+rvv10 (spin) | 500 | Y4Mn4C4O12N4 | 12.316 | 28 | −40435.52291 | 8.9049 11.3086 | −0.003 | 0.0057 |
| Our DFT code | r2scan+rvv10 (spin) | 500 | Y4Mn4C4O12N4 | 12.316 | 61 | −40435.52287 | 8.9152 11.3086 |  |  |
| Our DFT code | r2scan+rvv10 (spin) | 500 | Y4Mn4C4O12N4 | 12.316 | 14 | −40435.52276 | 8.9168 11.3086 | −0.002 | 0.0057 |
| Our DFT code | r2scan+rvv10 (spin) | 500 | Y12Mn12C12O36N12 | 12.316 | 10 | −121305.77503 | 8.9553 11.0689 | 0.506 | 0.0116 |
| Our DFT code | r2scan+rvv10 (spin) | 500 | Y12Mn12C12O36N12 | 12.316 | 10 | −121305.77452 | 9.0132 11.1985 | 0.053 | 0.0068 |
| Our DFT code | r2scan+rvv10 (spin) | 500 | Y12Mn12C12O36N12 | 12.316 | 10 | −121305.66678 | 8.9596 11.0018 | 0.466 | 0.0184 |
| Our DFT code | r2scan+rvv10 (spin) | 500 | Y12Mn12C12O36N12 | 12.316 | 6 | −121306.56815 | 8.9125 11.3072 | −0.005 | 0.0166 |
